# Phonons of HgO in DFT: Sr5Ti9Hg3PbO27

Calculated with VASP (r²SCAN+rVV10) and phonopy.

## The displacements

| Run | Atom | Displacement (Å) | Energy above the undisplaced cell (meV) | Restoring force over displacement (eV/Å²) | Electronic steps |
| --- | --- | --- | --- | --- | --- |
| 1 | O 1 | 0.0103 −0.0171 0.0000 | 1.28 | 6.330 | 10 |
| 2 | O 1 | −0.0106 0.0000 −0.0169 | 3.56 | 13.048 | 10 |
| 3 | Hg 49 | 0.0103 −0.0171 0.0000 | 1.88 | 8.786 | 10 |
| 4 | Hg 49 | −0.0106 0.0000 −0.0169 | 5.33 | 26.850 | 10 |
| 5 | O 1 | −0.0103 0.0171 0.0000 | 1.41 | 6.345 | 10 |
| 6 | O 1 | 0.0106 0.0000 0.0169 | 1.45 | 12.033 | 10 |
| 7 | Hg 49 | −0.0103 0.0171 0.0000 | 1.79 | 8.797 | 10 |
| 8 | Hg 49 | 0.0106 0.0000 0.0169 | 5.40 | 26.875 | 10 |

## The run that the report quotes

```
DAV:   4    -0.265705126196E+04    0.74685E-03   -0.16044E-02  2104   0.459E-01    0.370E-01
DAV:   5    -0.265705087737E+04    0.38460E-03   -0.25951E-03  1992   0.234E-01    0.175E-01
DAV:   6    -0.265705097945E+04   -0.10209E-03   -0.55466E-04  2032   0.568E-02    0.580E-02
DAV:   7    -0.265705098390E+04   -0.44496E-05   -0.57154E-05  1920   0.334E-02    0.232E-02
DAV:   8    -0.265705100200E+04   -0.18091E-04   -0.14710E-05  1256   0.986E-03    0.907E-03
DAV:   9    -0.265705101131E+04   -0.93116E-05   -0.23733E-06   896   0.724E-03    0.383E-03
DAV:  10    -0.265705100872E+04    0.25915E-05   -0.12527E-06   856   0.407E-03
   1 F= -.26570510E+04 E0= -.26570510E+04  d E =-.684047E-38
```

```
  FREE ENERGIE OF THE ION-ELECTRON SYSTEM (eV)
  ---------------------------------------------------
  free  energy   TOTEN  =     -2657.05100872 eV

  energy  without entropy=    -2657.05100872  energy(sigma->0) =    -2657.05100872
 POSITION                                       TOTAL-FORCE (eV/Angst)
 -----------------------------------------------------------------------------------
      4.22711     -1.37512    -13.79460         0.009880      0.000183      0.057172
     -2.41353     -1.37512     -6.74713         0.006580      0.000932      0.053311
     -2.41353     -1.37512    -10.27087         0.004557      0.000067      0.054149
     -2.41353     -1.37512    -13.79460         0.004404     -0.000216      0.054704
      4.22711     -1.37512     -6.74713         0.005629     -0.000123      0.053586
      4.22711     -1.37512    -10.27087         0.009450     -0.002245      0.052622
      4.22711     -6.87561    -13.79460         0.009880     -0.000183      0.057172
      4.22711     -6.87561    -17.31833         0.006580     -0.000932      0.053311
      4.22711     -6.87561    -20.84206         0.004557     -0.000067      0.054149
      4.22711     -6.87561     -3.22340         0.004404      0.000216      0.054704
      4.22711     -6.87561     -6.74713         0.005629      0.000123      0.053586
      4.22711     -6.87561    -10.27087         0.009450      0.002245      0.052622
      2.41353     -4.12536    -10.87152        -0.003112      0.000000     -0.052036
      2.41353     -4.12536    -14.39525         0.181598      0.000000      0.099140
      2.41353     -4.12536    -17.91898        -0.007063      0.000000     -0.057416
      2.41353     -4.12536     -0.30033        -0.010139      0.000000     -0.056388
      2.41353     -4.12536     -3.82406        -0.013661      0.000000     -0.050870
      2.41353     -4.12536     -7.34779        -0.005047      0.000000     -0.054634
      2.41353     -9.62585    -10.87152        -0.005859     -0.000081     -0.054347
      2.41353     -9.62585    -14.39525        -0.006346     -0.001688     -0.053576
      9.05416     -9.62585     -7.34779        -0.006005     -0.000361     -0.054912
      9.05416     -9.62585    -10.87152        -0.005859      0.000081     -0.054347
      9.05416     -9.62585    -14.39525        -0.006346      0.001688     -0.053576
      2.41353     -9.62585     -7.34779        -0.006005      0.000361     -0.054912
      5.73384     -4.12536    -12.03273         0.204750      0.000000      0.224277
      5.73384     -4.12536    -15.55646        -0.002033      0.000000      0.056167
     -0.90679     -4.12536     -8.50900        -0.005289      0.000000      0.053891
     -0.90679     -4.12536    -12.03273        -0.013020      0.000000      0.057724
     -0.90679     -4.12536    -15.55646        -0.010134      0.000000      0.052457
      5.73384     -4.12536     -8.50900        -0.007117      0.000000      0.051326
      5.73384     -9.62585    -12.03273        -0.005696      0.001555      0.055105
      5.73384     -9.62585    -15.55646        -0.006094      0.000255      0.054245
      5.73384     -9.62585    -19.08019        -0.006087     -0.000339      0.053786
      5.73384     -9.62585     -1.46154        -0.005696     -0.001555      0.055105
      5.73384     -9.62585     -4.98527        -0.006094     -0.000255      0.054245
      5.73384     -9.62585     -8.50900        -0.006087      0.000339      0.053786
      0.90679     -1.37512    -12.63339         0.006071      0.003383     -0.051558
      0.90679     -1.37512    -16.15712         0.003269      0.001671     -0.056280
      0.90679     -1.37512    -19.68085         0.005148     -0.000513     -0.055716
      0.90679     -1.37512     -2.06219         0.002363     -0.004734     -0.053824
      0.90679     -1.37512     -5.58592         0.007070      0.000027     -0.054221
      0.90679     -1.37512     -9.10966         0.006825     -0.000111     -0.054581
      0.90679     -6.87561    -12.63339         0.006071     -0.003383     -0.051558
      7.54743     -6.87561     -5.58592         0.003269     -0.001671     -0.056280
      7.54743     -6.87561     -9.10966         0.005148      0.000513     -0.055716
      7.54743     -6.87561    -12.63339         0.002363      0.004734     -0.053824
      0.90679     -6.87561     -5.58592         0.007070     -0.000027     -0.054221
      0.90679     -6.87561     -9.10966         0.006825      0.000111     -0.054581
      4.09061     -4.12536    -13.20060        -0.451039      0.000000     -0.353242
      4.07997     -4.12536    -16.74127        -0.006807      0.000000      0.016561
     -2.56066     -4.12536     -9.69381        -0.002868      0.000000      0.002293
      4.07997     -4.12536     -2.64634         0.001661      0.000000      0.004898
      4.07997     -4.12536     -6.17007        -0.003069      0.000000      0.002356
      4.07997     -4.12536     -9.69381        -0.007409      0.000000      0.017506
      4.07997     -9.62585    -13.21754        -0.005008      0.000709      0.000642
      4.07997     -9.62585    -16.74127        -0.004656      0.000594      0.001716
     10.72061     -9.62585     -9.69381        -0.004632      0.000811      0.001913
     10.72061     -9.62585    -13.21754        -0.005008     -0.000709      0.000642
      4.07997     -9.62585     -6.17007        -0.004656     -0.000594      0.001716
      4.07997     -9.62585     -9.69381        -0.004632     -0.000811      0.001913
      2.56066     -1.37512    -11.44858        -0.000092      0.001668     -0.004647
      2.56066     -1.37512    -14.97231         0.007384     -0.014503      0.003346
     -4.07997     -1.37512     -7.92485         0.005425     -0.000479      0.000185
     -4.07997     -1.37512    -11.44858         0.007354      0.000356      0.000317
      2.56066     -1.37512     -4.40112         0.005344      0.001258     -0.002122
      2.56066     -1.37512     -7.92485         0.004157      0.000429     -0.000713
      2.56066     -6.87561    -11.44858        -0.000092     -0.001668     -0.004647
      2.56066     -6.87561    -14.97231         0.007384      0.014503      0.003346
      2.56066     -6.87561    -18.49604         0.005425      0.000479      0.000185
      9.20130     -6.87561    -11.44858         0.007354     -0.000356      0.000317
      2.56066     -6.87561     -4.40112         0.005344     -0.001258     -0.002122
      2.56066     -6.87561     -7.92485         0.004157     -0.000429     -0.000713
      0.75966     -4.12536    -13.21045         0.021442      0.000000     -0.017222
      0.75966     -4.12536    -16.73418        -0.000523      0.000000      0.003354
      7.40029     -4.12536     -9.68672        -0.000634      0.000000      0.003336
      7.40029     -4.12536    -13.21045         0.023778      0.000000     -0.016163
      0.75966     -4.12536     -6.16298        -0.008348      0.000000     -0.001510
      0.75966     -4.12536     -9.68672        -0.008044      0.000000     -0.001360
      7.40029     -9.62585     -2.63925        -0.004204      0.001516     -0.002137
      7.40029     -9.62585     -6.16298        -0.004563      0.000759     -0.001064
      7.40029     -9.62585     -9.68672        -0.004636     -0.000433     -0.000995
      7.40029     -9.62585    -13.21045        -0.004204     -0.001516     -0.002137
      7.40029     -9.62585    -16.73418        -0.004563     -0.000759     -0.001064
      0.75966     -9.62585     -9.68672        -0.004636      0.000433     -0.000995
      5.88098     -1.37512    -11.45567         0.006588      0.011953      0.004574
     -0.75966     -1.37512     -4.40821         0.000765     -0.001092      0.001092
     -0.75966     -1.37512     -7.93194         0.003766     -0.000262      0.002058
     -0.75966     -1.37512    -11.45567         0.006013     -0.000831      0.000262
     -0.75966     -1.37512    -14.97940         0.006871     -0.000880      0.000826
     -0.75966     -1.37512    -18.50313         0.005029      0.000527      0.002858
      5.88098     -6.87561    -11.45567         0.006588     -0.011953      0.004574
      5.88098     -6.87561    -14.97940         0.000765      0.001092      0.001092
     -0.75966     -6.87561     -7.93194         0.003766      0.000262      0.002058
     -0.75966     -6.87561    -11.45567         0.006013      0.000831      0.000262
      5.88098     -6.87561     -4.40821         0.006871      0.000880      0.000826
      5.88098     -6.87561     -7.93194         0.005029     -0.000527      0.002858
 -----------------------------------------------------------------------------------
    total drift:                               -0.000504      0.000042     -0.000442
```

## Frequencies at the wave vectors that the supercell holds, in THz

(−0.333, 0.000, 0.000): 0.66 0.91 1.04 1.84 2.03 2.06 2.07 2.18 2.45 2.46 3.42 3.42 4.22 4.32 6.10 7.25 11.92 12.31 14.99 15.53 15.71 15.82 17.67 17.72

(0.000, 0.500, 0.000): 0.80 0.80 0.82 0.82 1.81 1.81 1.92 1.92 2.10 2.10 4.03 4.03 4.45 4.45 8.16 8.16 10.99 10.99 14.52 14.52 16.74 16.74 17.45 17.45

(0.333, 0.500, 0.000): 0.87 0.87 1.38 1.38 2.05 2.05 2.41 2.41 2.48 2.48 4.25 4.25 4.45 4.45 7.01 7.01 12.15 12.15 15.11 15.11 15.67 15.67 17.70 17.70

(0.167, 0.250, 0.500): 1.10 1.10 1.33 1.33 1.71 1.71 2.11 2.11 2.80 2.80 2.92 2.92 5.15 5.15 6.36 6.36 12.77 12.77 13.25 13.25 17.25 17.25 17.81 17.81

(0.500, −0.250, 0.500): 1.39 1.39 1.64 1.64 2.28 2.28 2.41 2.41 2.65 2.65 2.68 2.68 5.11 5.11 6.18 6.18 13.53 13.53 13.95 13.95 16.56 16.56 16.89 16.89
